# Searches of neighbouring compositions: Yb5Tl3F24

DFT here is VASP in r²SCAN+rVV10. “The potential” is a learned interatomic potential.

The lowest states of the two searches for Yb3Tl2F15, in the potential:
group  atoms  Å³/atom  meV/atom
P1        40    12.57       0.0
P1        40    12.57       0.0
P1        40    12.57       0.0
P-1       40    12.57       0.6
P1        40    12.57       0.7
P1        40    12.56       1.0
P1        40    12.56       1.0
P1        40    12.57       1.0
P1        40    12.57       1.1
P-1       40    12.56       1.3
P1        40    12.56       1.4
P1        40    12.56       1.4

The lowest of them:
P1; a 6.741, b 9.065, c 9.066, α 66.8, β 82.6, γ 82.6
Yb 0.451 0.783 0.117
Yb 0.650 0.983 0.318
Yb 0.751 0.416 0.084
Yb 0.850 0.183 0.518
Yb 0.051 0.383 0.718
Yb 0.251 0.583 0.917
Tl 0.351 0.016 0.684
Tl 0.550 0.216 0.884
Tl 0.951 0.617 0.285
Tl 0.151 0.816 0.484
F 0.257 0.575 0.172
F 0.239 0.835 0.921
F 0.554 0.639 0.960
F 0.542 0.227 0.627
F 0.566 0.963 0.880
F 0.244 0.158 0.846
F 0.457 0.775 0.372
F 0.440 0.035 0.121
F 0.755 0.839 0.160
F 0.744 0.426 0.829
F 0.764 0.164 0.080
F 0.446 0.359 0.044
F 0.657 0.974 0.573
F 0.640 0.234 0.322
F 0.955 0.039 0.359
F 0.943 0.625 0.028
F 0.963 0.363 0.280
F 0.645 0.559 0.244
F 0.857 0.175 0.772
F 0.840 0.435 0.521
F 0.155 0.239 0.560
F 0.143 0.828 0.227
F 0.166 0.563 0.480
F 0.844 0.758 0.446
F 0.058 0.376 0.971
F 0.040 0.635 0.721
F 0.356 0.439 0.759
F 0.342 0.027 0.427
F 0.365 0.763 0.680
F 0.043 0.958 0.645
Yb has 9 F at 2.24–2.29 Å; Tl has 9 F at 2.23–2.30 Å.

The lowest states of the two searches for Yb2TlF9, in the potential:
group  atoms  Å³/atom  meV/atom
Pm        24    11.49       0.0
P21/m     24    11.49       0.2
Pm        24    11.49       1.2
Pm        24    11.48       1.2
Pm        24    11.48       2.9
P21/m     24    11.50       2.9
P21/m     24    12.58       7.2
R3        24    12.58       7.3
P1        24    12.58       7.3
Pm        24    12.58       7.3
P-6       24    12.58       7.3
P-6       24    12.58       7.3

The lowest of them:
Pm; a 4.368, b 6.779, c 9.435, α 90.0, β 99.2, γ 90.0
Yb 1b 0.976 0.500 0.414
Yb 1a 0.897 0.000 0.587
Yb 1b 0.190 0.500 0.080
Yb 1a 0.623 0.000 0.919
Tl 1b 0.465 0.500 0.745
Tl 1a 0.124 0.000 0.254
F 1b 0.741 0.500 0.183
F 1a 0.133 0.000 0.814
F 2c 0.101 0.685 0.614
F 2c 0.637 0.185 0.723
F 2c 0.267 0.681 0.282
F 2c 0.828 0.183 0.385
F 2c 0.977 0.813 0.056
F 2c 0.438 0.312 0.939
F 1b 0.545 0.500 0.517
F 1a 0.351 0.000 0.484
F 1b 0.933 0.500 0.858
F 1a 0.524 0.000 0.144
Yb has 9 F at 2.21–2.58 Å; Tl has 8 F at 2.15–2.29 Å.

The lowest states of the two searches for YbTlF6, in the potential:
group  atoms  Å³/atom  meV/atom
P21/c     32    11.85       0.0
P21/c     32    11.85       0.0
Pmn21     16    11.77       0.2
Pmn21     16    11.77       0.2
Pm        32    11.84       0.5
Cm        32    11.83       1.6
Cm        32    11.81       1.7
Cm        32    11.81       1.8
P21/m     16    11.85       1.8
P21/m     16    11.85       1.8
Pm        32    11.80       1.8
Pm        32    11.80       1.8

The lowest of them:
P21/c; a 5.965, b 4.657, c 14.862, α 90.0, β 113.3, γ 90.0
Yb 4e 0.993 0.964 0.626
Tl 4e 0.511 0.454 0.376
F 4e 0.193 0.853 0.530
F 4e 0.306 0.340 0.464
F 4e 0.383 0.645 0.214
F 4e 0.663 0.143 0.627
F 4e 0.847 0.613 0.377
F 4e 0.878 0.841 0.220
Yb has 8 F at 2.15–2.30 Å; Tl has 8 F at 2.13–2.39 Å.

The lowest states of the two searches for Yb4Tl3F21, in the potential:
group  atoms  Å³/atom  meV/atom
P1        56    12.57       0.0
P1        56    12.57       0.0
P1        56    12.56       1.0
P1        56    12.56       1.0
P1        56    12.56       1.0
P1        56    12.56       1.0
P1        56    12.56       1.0
P1        56    12.56       1.0
P1        56    12.56       1.0
P1        56    12.56       1.0
P1        56    12.56       1.0
P1        56    12.56       1.0

The lowest of them:
P1; a 9.064, b 9.064, c 10.570, α 104.8, β 105.3, γ 113.2
Yb 0.809 0.843 0.820
Yb 0.523 0.986 0.677
Yb 0.761 0.867 0.462
Yb 0.237 0.129 0.534
Yb 0.952 0.271 0.391
Yb 0.666 0.414 0.248
Yb 0.380 0.557 0.105
Yb 0.094 0.700 0.962
Tl 0.333 0.581 0.748
Tl 0.047 0.724 0.605
Tl 0.475 0.010 0.319
Tl 0.190 0.153 0.177
Tl 0.904 0.295 0.034
Tl 0.618 0.438 0.891
F 0.522 0.731 0.669
F 0.448 0.408 0.672
F 0.620 0.696 0.902
F 0.695 0.017 0.895
F 0.351 0.709 0.967
F 0.787 0.712 0.600
F 0.236 0.874 0.526
F 0.163 0.551 0.529
F 0.335 0.839 0.759
F 0.410 0.160 0.751
F 0.066 0.852 0.824
F 0.502 0.855 0.457
F 0.951 0.018 0.384
F 0.875 0.694 0.387
F 0.048 0.980 0.614
F 0.124 0.302 0.608
F 0.780 0.995 0.682
F 0.215 0.996 0.314
F 0.665 0.159 0.240
F 0.590 0.836 0.244
F 0.763 0.123 0.472
F 0.838 0.445 0.466
F 0.494 0.138 0.538
F 0.929 0.139 0.171
F 0.378 0.302 0.097
F 0.305 0.980 0.100
F 0.478 0.267 0.330
F 0.552 0.587 0.322
F 0.210 0.282 0.396
F 0.643 0.282 0.028
F 0.093 0.445 0.955
F 0.019 0.123 0.957
F 0.191 0.410 0.187
F 0.267 0.731 0.180
F 0.923 0.424 0.252
F 0.357 0.424 0.885
F 0.808 0.588 0.812
F 0.734 0.266 0.814
F 0.906 0.553 0.045
F 0.981 0.874 0.037
F 0.637 0.567 0.110
F 0.072 0.567 0.742
Yb has 9 F at 2.24–2.29 Å; Tl has 9 F at 2.23–2.30 Å.

The lowest states of the two searches for Yb3TlF12, in the potential:
group  atoms  Å³/atom  meV/atom
Pmn21     32    11.72       0.0
P21/m     32    11.69       0.1
Pm        16    11.71       0.1
Pm        16    11.70       0.1
Cc        32    11.68       0.2
Pm        32    11.67       0.2
Pmn21     32    11.70       0.2
P21       32    11.72       0.2
Pm        32    11.69       0.3
Pm        32    11.69       0.3
P21       32    11.72       0.4
P21/m     32    11.71       0.4

The lowest of them:
Pmn21; a 13.545, b 4.577, c 6.048, α 90.0, β 90.0, γ 90.0
Yb 4b 0.250 0.706 0.631
Yb 2a 0.500 0.206 0.865
Tl 2a 0.500 0.793 0.361
F 4b 0.593 0.110 0.165
F 4b 0.659 0.604 0.333
F 4b 0.407 0.902 0.656
F 4b 0.345 0.396 0.836
F 2a 0.500 0.385 0.534
F 4b 0.252 0.870 0.967
F 2a 0.500 0.645 0.023
Yb has 8 F at 2.16–2.31 Å; Tl has 8 F at 2.14–2.33 Å.

The lowest states of the two searches for Yb5Tl2F21, in the potential:
group  atoms  Å³/atom  meV/atom
P1        56    12.59       0.0
P1        56    12.59       0.0
P1        56    12.59       0.0
P1        56    12.59       0.0
P1        56    12.59       0.0
P1        56    12.59       0.0
P1        56    12.59       0.1
P1        56    12.59       0.1
P1        56    12.59       0.5
P1        56    12.59       0.5
P1        56    12.59       0.5
P1        56    12.59       0.5

The lowest of them:
P1; a 9.070, b 9.070, c 10.577, α 104.8, β 105.3, γ 113.2
Yb 0.046 0.727 0.608
Yb 0.523 0.989 0.679
Yb 0.332 0.584 0.750
Yb 0.618 0.442 0.893
Yb 0.904 0.298 0.036
Yb 0.380 0.560 0.107
Yb 0.189 0.155 0.179
Yb 0.475 0.012 0.321
Yb 0.761 0.870 0.464
Yb 0.237 0.132 0.536
Tl 0.808 0.846 0.822
Tl 0.094 0.703 0.964
Tl 0.666 0.417 0.250
Tl 0.950 0.274 0.393
F 0.069 0.859 0.827
F 0.504 0.860 0.459
F 0.409 0.162 0.753
F 0.236 0.876 0.528
F 0.159 0.552 0.533
F 0.332 0.838 0.757
F 0.353 0.714 0.970
F 0.788 0.716 0.603
F 0.693 0.019 0.897
F 0.520 0.733 0.669
F 0.446 0.411 0.676
F 0.619 0.697 0.901
F 0.638 0.572 0.112
F 0.074 0.574 0.746
F 0.978 0.876 0.041
F 0.806 0.589 0.811
F 0.731 0.268 0.819
F 0.905 0.554 0.044
F 0.926 0.431 0.256
F 0.361 0.432 0.888
F 0.266 0.733 0.183
F 0.093 0.446 0.956
F 0.017 0.124 0.961
F 0.189 0.409 0.186
F 0.211 0.286 0.399
F 0.646 0.289 0.032
F 0.550 0.590 0.325
F 0.377 0.304 0.098
F 0.302 0.981 0.103
F 0.476 0.267 0.329
F 0.495 0.142 0.541
F 0.931 0.145 0.174
F 0.835 0.447 0.469
F 0.663 0.160 0.239
F 0.589 0.839 0.247
F 0.762 0.125 0.472
F 0.781 0.001 0.684
F 0.218 0.003 0.317
F 0.123 0.304 0.612
F 0.950 0.018 0.384
F 0.874 0.695 0.390
F 0.047 0.980 0.615
Yb has 9 F at 2.24–2.29 Å; Tl has 9 F at 2.23–2.31 Å.
